# Powder patterns and thermal motion: NaCr3Cl8O, polymorph S54

DFT here is VASP in r²SCAN+rVV10.

The nominal charges in NaCr3Cl8O are Na +1, Cr +3, Cl -1 and O -2.

Conventional cell of polymorph S54 at 300 K, from DFT's static cell and the learned potential's expansion by zero-point and thermal motion together
| Space group | a (Å) | b | c | α (°) | β | γ |
| --- | --- | --- | --- | --- | --- | --- |
| P1 | 6.112 | 6.147 | 15.282 | 79.9 | 88.5 | 77.8 |

Its highest X-ray peaks from 2θ = 3.1° to 70°, simulated for a wavelength of 1.5406 Å and lines 0.12° wide, each given by the reflection that adds the most at its top, and how far the learned potential's own cell would shift that
| h k l | d (Å) | 2θ (°) | Peak's height (highest = 100) | Shift in 2θ (°) |
| --- | --- | --- | --- | --- |
| 0 1 0 | 5.917 | 14.96 | 67 | 0.02 |
| 0 1 1 | 5.863 | 15.10 | 83 | 0.02 |
| 1 0 1 | 5.531 | 16.01 | 47 | 0.03 |
| 1 −1 4 | 2.534 | 35.39 | 90 | 0.03 |
| −1 1 5 | 2.513 | 35.70 | 96 | 0.01 |
| 2 2 1 | 2.385 | 37.68 | 100 | 0.14 |

Mean square displacements in S54 at 300 K, in the learned potential (Å²)
| O | Na | Cl | Cr |
| --- | --- | --- | --- |
| 0.0126 | 0.0439 | 0.0158 | 0.0108 |

Limits and warnings
Texture, absorption, anomalous scattering and diffuse scattering are left out.
The neutron pattern is the nuclei's alone, with no magnetic lines.
In S54 43% of the rms force at 600 K isn't harmonic, so its values at that temperature and above are rough.
For Na in S54 58% of the rms force isn't harmonic at 300 K, so that element's motion is rough from there.
No separate long-range electric term is added to the phonons, so the splitting of longitudinal from transverse optical modes is missing at Γ and rough near it.
